# Thermodynamic integration for F1-1: Sr2CdSi6Pb3O18

Its self-consistent runs, the preliminary ones and those for corrections included. Energies and band edges depend on the cutoff and k-points, and different programs and functionals share no zero
| Program | Functional | Cutoff (eV) | Cell | Å³/atom | k-points | Energy (eV) | Pressure (GPa) | Largest force (eV/Å) |
| --- | --- | --- | --- | --- | --- | --- | --- | --- |
| VASP | r2scan+rvv10 | 600 | Sr4Pb6Cd2Si12O36 | 13.838 | 7 | −925.16674 | −0.114 | 0.0398 |
| VASP | r2scan+rvv10 | 600 | Sr8Pb12Cd4Si24O72 | 16.405 | 3 | −1787.57744 | −2.620 | 9.4275 |
| VASP | r2scan+rvv10 | 600 | Sr8Pb12Cd4Si24O72 | 16.222 | 3 | −1786.69936 | −2.457 | 10.4448 |
| VASP | r2scan+rvv10 | 600 | Sr4Pb6Cd2Si12O36 | 19.287 | 4 | −866.57925 | −8.391 | 9.7407 |
| VASP | r2scan+rvv10 | 600 | Sr8Pb12Cd4Si24O72 | 13.842 | 3 | −1840.88439 | 1.689 | 5.5129 |
| VASP | r2scan+rvv10 | 600 | Sr8Pb12Cd4Si24O72 | 18.305 | 3 | −1758.82639 | −2.278 | 9.0811 |
| VASP | r2scan+rvv10 | 600 | Sr8Pb12Cd4Si24O72 | 19.378 | 3 | −1762.32190 | −1.081 | 10.2671 |
| VASP | r2scan+rvv10 | 600 | Sr4Pb6Cd2Si12O36 | 15.767 | 4 | −902.02915 | −4.866 | 5.4148 |
| VASP | r2scan+rvv10 | 600 | Sr8Pb12Cd4Si24O72 | 14.302 | 3 | −1820.25174 | −0.856 | 8.0464 |
| VASP | r2scan+rvv10 | 600 | Sr8Pb12Cd4Si24O72 | 17.192 | 3 | −1767.34674 | −2.313 | 10.9745 |
| VASP | r2scan+rvv10 | 600 | Sr8Pb12Cd4Si24O72 | 14.888 | 3 | −1825.07399 | −3.169 | 7.3577 |
| VASP | r2scan+rvv10 | 600 | Sr4Pb6Cd2Si12O36 | 14.282 | 4 | −918.45649 | −1.023 | 5.1935 |
| VASP | r2scan+rvv10 | 600 | Sr8Pb12Cd4Si24O72 | 14.152 | 3 | −1831.56819 | 0.488 | 8.0271 |
| VASP | r2scan+rvv10 | 600 | Sr8Pb12Cd4Si24O72 | 22.471 | 3 | −1706.29687 | −3.160 | 23.1587 |
